# Powder patterns and thermal motion: Sr3Y13Al4, polymorph S11

DFT here is VASP in r²SCAN+rVV10.

Sr3Y13Al4 is treated as an alloy, with no charges.

Conventional cell of polymorph S11 at 300 K, from DFT's static cell and the learned potential's expansion by zero-point and thermal motion together
| Space group | a (Å) | b | c | α (°) | β | γ |
| --- | --- | --- | --- | --- | --- | --- |
| P1 | 3.768 | 6.628 | 54.195 | 89.7 | 88.5 | 73.6 |

Its highest X-ray peaks from 2θ = 3.1° to 70°, simulated for a wavelength of 1.5406 Å and lines 0.12° wide, each given by the reflection that adds the most at its top
| h k l | d (Å) | 2θ (°) | Peak's height (highest = 100) |
| --- | --- | --- | --- |
| 0 0 2 | 27.088 | 3.26 | 100 |
| 0 2 0 | 3.178 | 28.05 | 39 |
| 0 1 16 | 2.987 | 29.89 | 94 |
| 0 2 −9 | 2.812 | 31.79 | 55 |
| 1 2 5 | 2.736 | 32.71 | 39 |
| 1 0 14 | 2.675 | 33.47 | 48 |

Mean square displacements in S11 at 300 K, in the learned potential (Å²)
| Al | Sr | Y |
| --- | --- | --- |
| 0.0150 | 0.0239 | 0.0116 |

Limits and warnings
Texture, absorption, anomalous scattering and diffuse scattering are left out.
The peaks' angles have no error bar, since the learned potential's relaxed structure is too far from DFT's for their lines to be compared.
For these phonons DFT's structure of S11 was relaxed afresh in the learned potential, which changed it by −1.5% in volume and up to 0.44 Å in an atom's place. Only the thermal motion and expansion come from the result, which can differ from the search's structure too.
With the force constants interpolated between the supercell's own wave vectors, S11 has imaginary modes down to 0.55i THz, which are left out of any sum that meets them. At q = (0, 1/2, 0) in the conventional cell's reciprocal axes, interpolation gives 0.55i THz, and a supercell that holds that wave vector gives 0.55i THz. So the structure may distort when cold, and values that hang on the lowest modes are unsure.
